# A search for hops corrected by DFT for S2: Ca2Hf3Se8S24

Its self-consistent runs
| Program | Functional | Cutoff (eV) | Cell | Å³/atom | k-points | Energy (eV) | Pressure (GPa) | Largest force (eV/Å) |
| --- | --- | --- | --- | --- | --- | --- | --- | --- |
| VASP | r2scan+rvv10 (charge -2) | 600 | Ca3Hf6Se16S48 | 25.438 | 1 | −955.37958 | 1.636 | 0.3929 |
| VASP | r2scan+rvv10 (charge -2) | 600 | Ca3Hf6Se16S48 | 25.438 | 1 | −955.44479 | 1.503 | 0.1259 |
| VASP | r2scan+rvv10 (charge -2) | 600 | Ca3Hf6Se16S48 | 25.438 | 1 | −955.12195 | 1.494 | 0.4413 |
| VASP | r2scan+rvv10 (charge -2) | 600 | Ca3Hf6Se16S48 | 25.438 | 1 | −955.17782 | 1.344 | 0.1099 |
| VASP | r2scan+rvv10 (charge -2) | 600 | Ca3Hf6Se16S48 | 25.438 | 1 | −953.74984 | 1.834 | 0.4575 |
| VASP | r2scan+rvv10 (charge -2) | 600 | Ca3Hf6Se16S48 | 25.438 | 1 | −953.85760 | 1.700 | 0.1311 |
| VASP | r2scan+rvv10 (charge -2) | 600 | Ca3Hf6Se16S48 | 25.438 | 1 | −953.94844 | 1.721 | 0.3604 |
| VASP | r2scan+rvv10 (charge -2) | 600 | Ca3Hf6Se16S48 | 25.438 | 1 | −954.05875 | 1.612 | 0.2726 |
| VASP | r2scan+rvv10 (charge -2) | 600 | Ca3Hf6Se16S48 | 25.438 | 1 | −954.08912 | 1.569 | 0.0978 |
| VASP | r2scan+rvv10 (charge -2) | 600 | Ca3Hf6Se16S48 | 25.438 | 1 | −954.09599 | 1.535 | 0.2438 |
| VASP | r2scan+rvv10 (charge -2) | 600 | Ca3Hf6Se16S48 | 25.438 | 1 | −953.22883 | 1.785 | 0.4885 |
| VASP | r2scan+rvv10 (charge -2) | 600 | Ca3Hf6Se16S48 | 25.438 | 1 | −953.38065 | 1.555 | 0.3860 |
| VASP | r2scan+rvv10 (charge -2) | 600 | Ca3Hf6Se16S48 | 25.438 | 1 | −953.39663 | 1.603 | 0.0778 |
| VASP | r2scan+rvv10 (charge -2) | 600 | Ca3Hf6Se16S48 | 25.438 | 1 | −953.38620 | 1.584 | 0.1228 |
